# Powder patterns and thermal motion: BaEuZnBr6, polymorph S272

DFT here is VASP in r²SCAN+rVV10.

The nominal charges in BaEuZnBr6 are Ba +2, Eu +2, Zn +2 and Br -1.

Conventional cell of polymorph S272 at 300 K, from DFT's static cell and the learned potential's expansion by zero-point and thermal motion together
| Space group | a (Å) | b | c | α (°) | β | γ |
| --- | --- | --- | --- | --- | --- | --- |
| P1 | 7.504 | 7.610 | 21.331 | 80.5 | 84.6 | 89.8 |

Its highest X-ray peaks from 2θ = 3.1° to 70°, simulated for a wavelength of 1.5406 Å and lines 0.12° wide, each given by the reflection that adds the most at its top, and how far the learned potential's own cell would shift that
| h k l | d (Å) | 2θ (°) | Peak's height (highest = 100) | Shift in 2θ (°) |
| --- | --- | --- | --- | --- |
| 1 −1 2 | 4.656 | 19.05 | 51 | 0.07 |
| 1 1 −2 | 4.390 | 20.21 | 56 | 0.05 |
| 1 1 4 | 4.106 | 21.63 | 55 | 0.04 |
| 0 2 −4 | 2.836 | 31.52 | 68 | 0.09 |
| 0 2 6 | 2.797 | 31.97 | 59 | 0.02 |
| 2 0 −5 | 2.665 | 33.60 | 100 | −0.01 |

Mean square displacements in S272 at 300 K, in the learned potential (Å²)
| Zn | Br | Ba | Eu |
| --- | --- | --- | --- |
| 0.0215 | 0.0225 | 0.0176 | 0.0190 |

Limits and warnings
Texture, absorption, anomalous scattering and diffuse scattering are left out.
The neutron pattern is the nuclei's alone, with no magnetic lines.
Neutrons are strongly absorbed by natural Eu, and that absorption is left out.
In S272 45% of the rms force at 600 K isn't harmonic, so its values at that temperature and above are rough.
For Eu in S272 47% of the rms force isn't harmonic at 300 K, so that element's motion is rough from there.
No separate long-range electric term is added to the phonons, so the splitting of longitudinal from transverse optical modes is missing at Γ and rough near it.
